# A shear to the peak of the stress for F1-1: Na3Hg2HN6O19

Its self-consistent runs. A gap that is reported also takes in k-points off these meshes
| Program | Functional | Cutoff (eV) | Cell | Å³/atom | k-points | Energy (eV) | Band edges on its mesh (eV) | Pressure (GPa) | Largest force (eV/Å) |
| --- | --- | --- | --- | --- | --- | --- | --- | --- | --- |
| Our DFT code | r2scan+rvv10 | 500 | Na6Hg4N12H2O38 | 12.059 | 10 | −90413.02694 | 3.0210 6.0498 | 0.140 | 0.0023 |
| Our DFT code | r2scan+rvv10 | 500 | Na6Hg4N12H2O38 | 12.180 | 10 | −90413.02454 | 2.9182 5.9306 | −0.119 | 0.0015 |
| Our DFT code | r2scan+rvv10 | 500 | Na6Hg4N12H2O38 | 12.180 | 10 | −90413.02448 | 2.9260 5.9362 | −0.132 | 0.0018 |
| Our DFT code | r2scan+rvv10 | 500 | Na6Hg4N12H2O38 | 12.180 | 10 | −90413.02330 | 2.9270 5.9291 | −0.150 | 0.0008 |
| Our DFT code | r2scan+rvv10 | 500 | Na6Hg4N12H2O38 | 12.120 | 10 | −90413.02871 | 2.9723 5.9901 | −0.004 | 0.0021 |
| Our DFT code | r2scan+rvv10 | 500 | Na6Hg4N12H2O38 | 12.305 | 10 | −90412.93917 | 2.8175 5.8331 | −0.299 | 0.0017 |
| Our DFT code | r2scan+rvv10 | 500 | Na6Hg4N12H2O38 | 12.181 | 10 | −90412.95013 | 2.9149 5.9498 | −0.033 | 0.0020 |
| Our DFT code | r2scan+rvv10 | 500 | Na6Hg4N12H2O38 | 12.166 | 10 | −90412.95038 | 2.9264 5.9645 | 0.001 | 0.0023 |
| Our DFT code | r2scan+rvv10 | 500 | Na6Hg4N12H2O38 | 12.226 | 10 | −90412.73459 | 2.9035 5.8494 | −0.003 | 0.0021 |
| Our DFT code | r2scan+rvv10 | 500 | Na6Hg4N12H2O38 | 12.225 | 10 | −90412.73427 | 2.9058 5.8520 | −0.002 | 0.0021 |
| Our DFT code | r2scan+rvv10 | 500 | Na6Hg4N12H2O38 | 12.284 | 10 | −90412.43679 | 2.9000 5.7399 | 0.042 | 0.0011 |
| Our DFT code | r2scan+rvv10 | 500 | Na6Hg4N12H2O38 | 12.302 | 10 | −90412.43607 | 2.8876 5.7300 | 0.005 | 0.0028 |
| Our DFT code | r2scan+rvv10 | 500 | Na6Hg4N12H2O38 | 12.379 | 10 | −90412.16994 | 2.9056 5.6456 | 0.318 | 0.0022 |
| Our DFT code | r2scan+rvv10 | 500 | Na6Hg4N12H2O38 | 12.561 | 10 | −90412.25685 | 2.7561 5.4995 | 0.038 | 0.0018 |
| Our DFT code | r2scan+rvv10 | 500 | Na6Hg4N12H2O38 | 12.598 | 10 | −90412.27212 | 2.7225 5.4730 | 0.010 | 0.0018 |
| Our DFT code | r2scan+rvv10 | 500 | Na6Hg4N12H2O38 | 12.601 | 10 | −90412.27157 | 2.7198 5.4687 | −0.000 | 0.0020 |
| Our DFT code | r2scan+rvv10 | 500 | Na6Hg4N12H2O38 | 12.264 | 10 | −90412.59319 | 2.8959 5.7853 | −0.011 | 0.0018 |
| Our DFT code | r2scan+rvv10 | 500 | Na6Hg4N12H2O38 | 12.341 | 10 | −90412.27734 | 2.8787 5.7114 | 0.283 | 0.0020 |
| Our DFT code | r2scan+rvv10 | 500 | Na6Hg4N12H2O38 | 12.485 | 10 | −90412.29544 | 2.7954 5.5534 | −0.004 | 0.0063 |
| Our DFT code | r2scan+rvv10 | 500 | Na6Hg4N12H2O38 | 12.485 | 10 | −90412.29546 | 2.7954 5.5522 | −0.004 | 0.0017 |
| Our DFT code | r2scan+rvv10 | 500 | Na6Hg4N12H2O38 | 12.713 | 10 | −90412.32720 | 2.6234 5.3500 | −0.323 | 0.0025 |
| Our DFT code | r2scan+rvv10 | 500 | Na6Hg4N12H2O38 | 12.612 | 10 | −90412.34135 | 2.6993 5.4438 | −0.144 | 0.0013 |
| Our DFT code | r2scan+rvv10 | 500 | Na6Hg4N12H2O38 | 12.544 | 10 | −90412.35563 | 2.7470 5.5173 | 0.026 | 0.0026 |
| Our DFT code | r2scan+rvv10 | 500 | Na6Hg4N12H2O38 | 12.559 | 10 | −90412.35715 | 2.7346 5.5050 | 0.004 | 0.0020 |
| Our DFT code | r2scan+rvv10 | 500 | Na6Hg4N12H2O38 | 12.283 | 10 | −90412.51651 | 2.8919 5.7556 | −0.006 | 0.0019 |
| Our DFT code | r2scan+rvv10 | 500 | Na6Hg4N12H2O38 | 12.321 | 10 | −90412.35268 | 2.8803 5.7099 | 0.033 | 0.0023 |
| Our DFT code | r2scan+rvv10 | 500 | Na6Hg4N12H2O38 | 12.339 | 10 | −90412.35305 | 2.8656 5.7019 | 0.011 | 0.0022 |
| Our DFT code | r2scan+rvv10 | 500 | Na6Hg4N12H2O38 | 12.348 | 10 | −90412.35352 | 2.8573 5.6988 | 0.002 | 0.0020 |
